# A comparison of methods: MoXeO3 (part 2 of 2)

The nominal charges in MoXeO3 are Mo +4, Xe +2 and O -2.

VASP's OUTCAR for polymorph S6, relaxed in r2SCAN+D3(BJ)
  FREE ENERGIE OF THE ION-ELECTRON SYSTEM (eV)
  ---------------------------------------------------
  free  energy   TOTEN  =      -463.61394806 eV
  energy  without entropy=     -463.61394806  energy(sigma->0) =     -463.61394806
 Edisp (eV)   -2.27738
  in kB      -2.34711    -2.34538    -1.82237    -0.03028     0.01956    -0.09542
  external pressure =       -2.17 kB  Pullay stress =        0.00 kB
 VOLUME and BASIS-vectors are now :
 -----------------------------------------------------------------------------
  energy-cutoff  :      600.00
  volume of cell :      663.16
      direct lattice vectors                 reciprocal lattice vectors
     3.935645545  0.000434139  0.000747609     0.254087537  0.000088772  0.001977543
    -0.003842059 11.016448294 -0.000877930    -0.000010047  0.090773368  0.000175720
    -0.119031483 -0.029621971 15.295268807    -0.000012420  0.000005206  0.065379608
  length of vectors
     3.935645640 11.016448999 15.295760650     0.254095248  0.090773539  0.065379609

VASP's OUTCAR for polymorph S6, relaxed in r2SCAN+D4
  FREE ENERGIE OF THE ION-ELECTRON SYSTEM (eV)
  ---------------------------------------------------
  free  energy   TOTEN  =      -463.52562130 eV
  energy  without entropy=     -463.52562130  energy(sigma->0) =     -463.52562130
  Edisp (eV):   -2.17453
  in kB      -2.13482    -1.97068    -1.76015     0.00147    -0.00772    -0.07504
  external pressure =       -1.96 kB  Pullay stress =        0.00 kB
 VOLUME and BASIS-vectors are now :
 -----------------------------------------------------------------------------
  energy-cutoff  :      600.00
  volume of cell :      670.16
      direct lattice vectors                 reciprocal lattice vectors
     3.935646599  0.000150210  0.000941492     0.254087375  0.000105880  0.001988369
    -0.004569565 11.007136010 -0.002195554    -0.000003518  0.090850195  0.000211217
    -0.121044977 -0.035970485 15.469870249    -0.000015464  0.000012887  0.064641692
  length of vectors
     3.935646714 11.007137177 15.470385622     0.254095177  0.090850440  0.064641695

VASP's OUTCAR for polymorph S6, relaxed in r2SCAN+rVV10
  FREE ENERGIE OF THE ION-ELECTRON SYSTEM (eV)
  ---------------------------------------------------
  free  energy   TOTEN  =      -453.25031920 eV
  energy  without entropy=     -453.25031920  energy(sigma->0) =     -453.25031920
  in kB      -1.74564    -1.85841    -2.02349    -0.00288     0.01021     0.00390
  external pressure =       -1.88 kB  Pullay stress =        0.00 kB
 VOLUME and BASIS-vectors are now :
 -----------------------------------------------------------------------------
  energy-cutoff  :      600.00
  volume of cell :      645.32
      direct lattice vectors                 reciprocal lattice vectors
     3.925297400  0.000361529  0.000691416     0.254757411  0.000200182  0.001915228
    -0.008651416 11.015173764 -0.000535362    -0.000008384  0.090783860  0.000125855
    -0.112187454 -0.020700987 14.924971019    -0.000011802  0.000003247  0.067001721
  length of vectors
     3.925297477 11.015177174 14.925407012     0.254764689  0.090783948  0.067001722

VASP's OUTCAR for polymorph S4, relaxed in r2SCAN+D3(BJ)
  FREE ENERGIE OF THE ION-ELECTRON SYSTEM (eV)
  ---------------------------------------------------
  free  energy   TOTEN  =      -927.23214311 eV
  energy  without entropy=     -927.23214311  energy(sigma->0) =     -927.23214311
 Edisp (eV)   -4.57095
  in kB      -2.03136    -1.79397    -1.59193     0.00000     0.00000    -0.00912
  external pressure =       -1.81 kB  Pullay stress =        0.00 kB
 VOLUME and BASIS-vectors are now :
 -----------------------------------------------------------------------------
  energy-cutoff  :      600.00
  volume of cell :     1319.81
      direct lattice vectors                 reciprocal lattice vectors
    -0.061068629  0.000000000  3.934797251    -0.000115910  0.000000000  0.254140902
    15.213955980-11.023323207  0.006938846     0.032864329 -0.045358372  0.000510059
    15.213955980 11.023323207  0.006938846     0.032864329  0.045358372  0.000510059
  length of vectors
     3.935271120 18.787712986 18.787712986     0.254140928  0.056015232  0.056015232

VASP's OUTCAR for polymorph S4, relaxed in r2SCAN+D4
  FREE ENERGIE OF THE ION-ELECTRON SYSTEM (eV)
  ---------------------------------------------------
  free  energy   TOTEN  =      -927.05441474 eV
  energy  without entropy=     -927.05441474  energy(sigma->0) =     -927.05441474
  Edisp (eV):   -4.35870
  in kB      -1.40041    -1.86826    -1.85282     0.00000    -0.00000    -0.04828
  external pressure =       -1.71 kB  Pullay stress =        0.00 kB
 VOLUME and BASIS-vectors are now :
 -----------------------------------------------------------------------------
  energy-cutoff  :      600.00
  volume of cell :     1335.06
      direct lattice vectors                 reciprocal lattice vectors
    -0.064574004  0.000000000  3.934438767    -0.000128633 -0.000000000  0.254163746
    15.389959063-11.024225166  0.007788931     0.032488446 -0.045354661  0.000533217
    15.389959063 11.024225166  0.007788931     0.032488446  0.045354661  0.000533217
  length of vectors
     3.934968642 18.931044375 18.931044375     0.254163778  0.055792730  0.055792730

VASP's OUTCAR for polymorph S4, relaxed in r2SCAN+rVV10
  FREE ENERGIE OF THE ION-ELECTRON SYSTEM (eV)
  ---------------------------------------------------
  free  energy   TOTEN  =      -906.50587479 eV
  energy  without entropy=     -906.50587479  energy(sigma->0) =     -906.50587479
  in kB      -1.62706    -2.43525    -2.26271    -0.00000    -0.00000    -0.07196
  external pressure =       -2.11 kB  Pullay stress =        0.00 kB
 VOLUME and BASIS-vectors are now :
 -----------------------------------------------------------------------------
  energy-cutoff  :      600.00
  volume of cell :     1292.50
      direct lattice vectors                 reciprocal lattice vectors
    -0.061255806  0.000000000  3.924968000    -0.000114157 -0.000000000  0.254777366
    14.925187126-11.031666979  0.006687455     0.033500183 -0.045324066  0.000522827
    14.925187126 11.031666979  0.006687455     0.033500183  0.045324066  0.000522827
  length of vectors
     3.925445971 18.559604839 18.559604839     0.254777391  0.056363167  0.056363167

VASP's OUTCAR for polymorph S7, relaxed in r2SCAN+D3(BJ)
  FREE ENERGIE OF THE ION-ELECTRON SYSTEM (eV)
  ---------------------------------------------------
  free  energy   TOTEN  =      -463.61329866 eV
  energy  without entropy=     -463.61329866  energy(sigma->0) =     -463.61329866
 Edisp (eV)   -2.27917
  in kB      -2.17962    -1.57098    -2.14599     0.00000     0.00000    -0.06145
  external pressure =       -1.97 kB  Pullay stress =        0.00 kB
 VOLUME and BASIS-vectors are now :
 -----------------------------------------------------------------------------
  energy-cutoff  :      600.00
  volume of cell :      662.60
      direct lattice vectors                 reciprocal lattice vectors
    -3.934203108  0.000000000 -0.000681496    -0.254181068 -0.000000000 -0.000075725
     0.003282155 -0.000000000-11.016965495     0.000015723  0.000000000 -0.090769091
     0.000000000-15.287417529  0.000000000    -0.000000000 -0.065413272  0.000000000
  length of vectors
     3.934203167 11.016965984 15.287417529     0.254181079  0.090769093  0.065413272

VASP's OUTCAR for polymorph S7, relaxed in r2SCAN+D4
  FREE ENERGIE OF THE ION-ELECTRON SYSTEM (eV)
  ---------------------------------------------------
  free  energy   TOTEN  =      -463.52638508 eV
  energy  without entropy=     -463.52638508  energy(sigma->0) =     -463.52638508
  Edisp (eV):   -2.17520
  in kB      -1.91756    -2.02199    -2.09150     0.00000     0.00000    -0.01740
  external pressure =       -2.01 kB  Pullay stress =        0.00 kB
 VOLUME and BASIS-vectors are now :
 -----------------------------------------------------------------------------
  energy-cutoff  :      600.00
  volume of cell :      668.98
      direct lattice vectors                 reciprocal lattice vectors
    -3.935865717  0.000000000 -0.000227215    -0.254073704  0.000000000 -0.000086666
     0.003755183  0.000000000-11.008877062     0.000005244  0.000000000 -0.090835784
     0.000000000-15.439406346  0.000000000     0.000000000 -0.064769330  0.000000000
  length of vectors
     3.935865723 11.008877703 15.439406346     0.254073719  0.090835784  0.064769330

VASP's OUTCAR for polymorph S7, relaxed in r2SCAN+rVV10
  FREE ENERGIE OF THE ION-ELECTRON SYSTEM (eV)
  ---------------------------------------------------
  free  energy   TOTEN  =      -453.24972474 eV
  energy  without entropy=     -453.24972474  energy(sigma->0) =     -453.24972474
  in kB      -1.67175    -1.90478    -1.84408     0.00000     0.00000    -0.00687
  external pressure =       -1.81 kB  Pullay stress =        0.00 kB
 VOLUME and BASIS-vectors are now :
 -----------------------------------------------------------------------------
  energy-cutoff  :      600.00
  volume of cell :      645.34
      direct lattice vectors                 reciprocal lattice vectors
    -3.924540884  0.000000000 -0.000384230    -0.254806856 -0.000000000 -0.000202150
     0.008738790 -0.000000000-11.015103977     0.000008888  0.000000000 -0.090784429
     0.000000000-14.928223072  0.000000000    -0.000000000 -0.066987209  0.000000000
  length of vectors
     3.924540903 11.015107443 14.928223072     0.254806936  0.090784429  0.066987209

VASP's OUTCAR for polymorph S227, relaxed in r2SCAN+D3(BJ)
  FREE ENERGIE OF THE ION-ELECTRON SYSTEM (eV)
  ---------------------------------------------------
  free  energy   TOTEN  =      -618.79426205 eV
  energy  without entropy=     -618.79426205  energy(sigma->0) =     -618.79426205
 Edisp (eV)   -3.37352
  in kB      -0.97349    -1.42521    -1.90110     0.00000     0.00000    -0.11308
  external pressure =       -1.43 kB  Pullay stress =        0.00 kB
 VOLUME and BASIS-vectors are now :
 -----------------------------------------------------------------------------
  energy-cutoff  :      600.00
  volume of cell :      902.05
      direct lattice vectors                 reciprocal lattice vectors
    -0.000000000  6.843630659 -0.000000000     0.000000000  0.146121270  0.000000000
    -0.806298572  0.000000000  7.908098698    -0.000365606  0.000000000  0.126415369
    16.662722607 -0.000000000  0.048190225     0.059996511  0.000000000  0.006117159
  length of vectors
     6.843630659  7.949096955 16.662792292     0.146121270  0.126415897  0.060307553

VASP's OUTCAR for polymorph S227, relaxed in r2SCAN+D4
  FREE ENERGIE OF THE ION-ELECTRON SYSTEM (eV)
  ---------------------------------------------------
  free  energy   TOTEN  =      -618.25869369 eV
  energy  without entropy=     -618.25869369  energy(sigma->0) =     -618.25869369
  Edisp (eV):   -2.80785
  in kB      -1.58723    -1.77629    -2.21225     0.00000     0.00000     0.04582
  external pressure =       -1.86 kB  Pullay stress =        0.00 kB
 VOLUME and BASIS-vectors are now :
 -----------------------------------------------------------------------------
  energy-cutoff  :      600.00
  volume of cell :      914.68
      direct lattice vectors                 reciprocal lattice vectors
     0.000000000  6.848637698  0.000000000     0.000000000  0.146014440  0.000000000
    -0.801994967  0.000000000  7.931881282    -0.000558535  0.000000000  0.126017022
    16.830314508  0.000000000  0.074595616     0.059389981  0.000000000  0.006004939
  length of vectors
     6.848637698  7.972323162 16.830479819     0.146014440  0.126018260  0.059692790

VASP's OUTCAR for polymorph S227, relaxed in r2SCAN+rVV10
  FREE ENERGIE OF THE ION-ELECTRON SYSTEM (eV)
  ---------------------------------------------------
  free  energy   TOTEN  =      -604.44494463 eV
  energy  without entropy=     -604.44494463  energy(sigma->0) =     -604.44494463
  in kB      -2.02586    -1.78674    -2.51472     0.00000     0.00000     0.06339
  external pressure =       -2.11 kB  Pullay stress =        0.00 kB
 VOLUME and BASIS-vectors are now :
 -----------------------------------------------------------------------------
  energy-cutoff  :      600.00
  volume of cell :      881.85
      direct lattice vectors                 reciprocal lattice vectors
     0.000000000  6.825501041 -0.000000000     0.000000000  0.146509391  0.000000000
    -0.829533891  0.000000000  7.864658113    -0.000193672  0.000000000  0.127130681
    16.425140676 -0.000000000  0.025022143     0.060872498  0.000000000  0.006420597
  length of vectors
     6.825501041  7.908285130 16.425159735     0.146509391  0.127130829  0.061210171

VASP's OUTCAR for polymorph S206, relaxed in r2SCAN+D3(BJ)
  FREE ENERGIE OF THE ION-ELECTRON SYSTEM (eV)
  ---------------------------------------------------
  free  energy   TOTEN  =      -927.38234989 eV
  energy  without entropy=     -927.38234989  energy(sigma->0) =     -927.38234989
 Edisp (eV)   -4.65266
  in kB      -1.99653    -1.66825    -1.68881     0.02012     0.00436    -0.01992
  external pressure =       -1.78 kB  Pullay stress =        0.00 kB
 VOLUME and BASIS-vectors are now :
 -----------------------------------------------------------------------------
  energy-cutoff  :      600.00
  volume of cell :     1301.36
      direct lattice vectors                 reciprocal lattice vectors
     7.856570417 -0.036535724 -0.001577806     0.127193175 -0.018142936 -0.022180043
     1.628034900 11.408569956  0.004056655     0.000402240  0.087605130 -0.025663952
     3.134588807  4.236387858 14.510242096     0.000013718 -0.000026465  0.068921601
  length of vectors
     7.856655527 11.524147801 15.437608453     0.130381073  0.091287781  0.068921607

VASP's OUTCAR for polymorph S206, relaxed in r2SCAN+D4
  FREE ENERGIE OF THE ION-ELECTRON SYSTEM (eV)
  ---------------------------------------------------
  free  energy   TOTEN  =      -927.19070889 eV
  energy  without entropy=     -927.19070889  energy(sigma->0) =     -927.19070889
  Edisp (eV):   -4.44215
  in kB      -1.79103    -1.46833    -1.46314     0.01288     0.00480    -0.02398
  external pressure =       -1.57 kB  Pullay stress =        0.00 kB
 VOLUME and BASIS-vectors are now :
 -----------------------------------------------------------------------------
  energy-cutoff  :      600.00
  volume of cell :     1307.50
      direct lattice vectors                 reciprocal lattice vectors
     7.865834393 -0.045127330 -0.003402512     0.127019364 -0.017983632 -0.022090171
     1.617519277 11.417538318  0.005769894     0.000491080  0.087527927 -0.025613334
     3.130312540  4.239610176 14.547950685     0.000029513 -0.000038921  0.068743196
  length of vectors
     7.865964579 11.531547300 15.473074037     0.130174136  0.091199901  0.068743213

VASP's OUTCAR for polymorph S206, relaxed in r2SCAN+rVV10
  FREE ENERGIE OF THE ION-ELECTRON SYSTEM (eV)
  ---------------------------------------------------
  free  energy   TOTEN  =      -906.75967773 eV
  energy  without entropy=     -906.75967773  energy(sigma->0) =     -906.75967773
  in kB      -1.93882    -1.53906    -1.60970    -0.31463     0.05879    -0.01495
  external pressure =       -1.70 kB  Pullay stress =        0.00 kB
 VOLUME and BASIS-vectors are now :
 -----------------------------------------------------------------------------
  energy-cutoff  :      600.00
  volume of cell :     1270.64
      direct lattice vectors                 reciprocal lattice vectors
     7.805565708 -0.038242205 -0.002955717     0.128009806 -0.019466621 -0.022534046
     1.725898697 11.346354039  0.002520032     0.000421700  0.088075649 -0.025915223
     3.162851563  4.203145546 14.336305482     0.000026318 -0.000019495  0.069752887
  length of vectors
     7.805659948 11.476867284 15.270878081     0.131427710  0.091810111  0.069752895

VASP's OUTCAR for MoO3 (P2_1/c), relaxed in r2SCAN+D3(BJ)
  FREE ENERGIE OF THE ION-ELECTRON SYSTEM (eV)
  ---------------------------------------------------
  free  energy   TOTEN  =      -214.19977299 eV
  energy  without entropy=     -214.19977299  energy(sigma->0) =     -214.19977299
 Edisp (eV)   -1.23915
  in kB      -3.37940    -3.62899    -3.83522     0.00000     0.00000    -0.05251
  external pressure =       -3.61 kB  Pullay stress =        0.00 kB
 VOLUME and BASIS-vectors are now :
 -----------------------------------------------------------------------------
  energy-cutoff  :      600.00
  volume of cell :      205.09
      direct lattice vectors                 reciprocal lattice vectors
     0.000000000 -5.049205509  0.000000000     0.000000000 -0.198050960  0.000000000
    -5.252425854 -0.000000000 -0.017018587    -0.190359714 -0.000000000 -0.008797141
     0.357317522  0.000000000 -7.731928031     0.000418997  0.000000000 -0.129314484
  length of vectors
     5.049205509  5.252453425  7.740180029     0.198050960  0.190562878  0.129315163

VASP's OUTCAR for MoO3 (P2_1/c), relaxed in r2SCAN+D4
  FREE ENERGIE OF THE ION-ELECTRON SYSTEM (eV)
  ---------------------------------------------------
  free  energy   TOTEN  =      -214.21548921 eV
  energy  without entropy=     -214.21548921  energy(sigma->0) =     -214.21548921
  Edisp (eV):   -1.25205
  in kB      -3.57537    -3.81540    -3.98291     0.00000     0.00000    -0.07112
  external pressure =       -3.79 kB  Pullay stress =        0.00 kB
 VOLUME and BASIS-vectors are now :
 -----------------------------------------------------------------------------
  energy-cutoff  :      600.00
  volume of cell :      205.55
      direct lattice vectors                 reciprocal lattice vectors
     0.000000000 -5.054199132  0.000000000     0.000000000 -0.197855283  0.000000000
    -5.253565092 -0.000000000 -0.019500685    -0.190314645 -0.000000000 -0.008698462
     0.353759903  0.000000000 -7.739953038     0.000479495  0.000000000 -0.129177835
  length of vectors
     5.054199132  5.253601284  7.748033241     0.197855283  0.190513326  0.129178725

VASP's OUTCAR for MoO3 (P2_1/c), relaxed in r2SCAN+rVV10
  FREE ENERGIE OF THE ION-ELECTRON SYSTEM (eV)
  ---------------------------------------------------
  free  energy   TOTEN  =      -209.39888157 eV
  energy  without entropy=     -209.39888157  energy(sigma->0) =     -209.39888157
  in kB      -3.70627    -3.78689    -4.31652     0.00000     0.00000    -0.09927
  external pressure =       -3.94 kB  Pullay stress =        0.00 kB
 VOLUME and BASIS-vectors are now :
 -----------------------------------------------------------------------------
  energy-cutoff  :      600.00
  volume of cell :      201.84
      direct lattice vectors                 reciprocal lattice vectors
     0.000000000 -5.007538377  0.000000000     0.000000000 -0.199698919  0.000000000
    -5.242239423 -0.000000000  0.027054427    -0.190801940 -0.000000000 -0.008481106
     0.341856613  0.000000000 -7.690849254    -0.000671192 -0.000000000 -0.130054487
  length of vectors
     5.007538377  5.242309235  7.698443232     0.199698919  0.190990339  0.130056219

VASP's OUTCAR for Xe, relaxed in r2SCAN+D3(BJ)
  FREE ENERGIE OF THE ION-ELECTRON SYSTEM (eV)
  ---------------------------------------------------
  free  energy   TOTEN  =       -23.94320603 eV
  energy  without entropy=      -23.94320603  energy(sigma->0) =      -23.94320603
 Edisp (eV)   -0.08506
  in kB      -0.12322    -0.12322    -0.12322     0.00000     0.00000     0.00000
  external pressure =       -0.12 kB  Pullay stress =        0.00 kB
 VOLUME and BASIS-vectors are now :
 -----------------------------------------------------------------------------
  energy-cutoff  :      600.00
  volume of cell :       61.34
      direct lattice vectors                 reciprocal lattice vectors
     0.000000000  3.130158144  3.130158144    -0.159736338  0.159736338  0.159736338
     3.130158144 -0.000000000  3.130158144     0.159736338 -0.159736338  0.159736338
     3.130158144  3.130158144 -0.000000000     0.159736338  0.159736338 -0.159736338
  length of vectors
     4.426712100  4.426712100  4.426712100     0.276671454  0.276671454  0.276671454

VASP's OUTCAR for Xe, relaxed in r2SCAN+D4
  FREE ENERGIE OF THE ION-ELECTRON SYSTEM (eV)
  ---------------------------------------------------
  free  energy   TOTEN  =       -23.92779492 eV
  energy  without entropy=      -23.92779492  energy(sigma->0) =      -23.92779492
  Edisp (eV):   -0.06844
  in kB      -0.08395    -0.08395    -0.08395     0.00000    -0.00000     0.00000
  external pressure =       -0.08 kB  Pullay stress =        0.00 kB
 VOLUME and BASIS-vectors are now :
 -----------------------------------------------------------------------------
  energy-cutoff  :      600.00
  volume of cell :       62.32
      direct lattice vectors                 reciprocal lattice vectors
     0.000000000  3.146784239  3.146784239    -0.158892368  0.158892368  0.158892368
     3.146784239 -0.000000000  3.146784239     0.158892368 -0.158892368  0.158892368
     3.146784239  3.146784239 -0.000000000     0.158892368  0.158892368 -0.158892368
  length of vectors
     4.450224949  4.450224949  4.450224949     0.275209655  0.275209655  0.275209655

VASP's OUTCAR for Xe, relaxed in r2SCAN+rVV10
  FREE ENERGIE OF THE ION-ELECTRON SYSTEM (eV)
  ---------------------------------------------------
  free  energy   TOTEN  =       -23.42334186 eV
  energy  without entropy=      -23.42334186  energy(sigma->0) =      -23.42334186
  in kB      -0.16267    -0.16267    -0.16267    -0.00000     0.00000    -0.00000
  external pressure =       -0.16 kB  Pullay stress =        0.00 kB
 VOLUME and BASIS-vectors are now :
 -----------------------------------------------------------------------------
  energy-cutoff  :      600.00
  volume of cell :       57.61
      direct lattice vectors                 reciprocal lattice vectors
     0.000000000  3.065376568  3.065376568    -0.163112097  0.163112097  0.163112097
     3.065376568 -0.000000000  3.065376568     0.163112097 -0.163112097  0.163112097
     3.065376568  3.065376568 -0.000000000     0.163112097  0.163112097 -0.163112097
  length of vectors
     4.335097116  4.335097116  4.335097116     0.282518439  0.282518439  0.282518439

VASP's OUTCAR for Xe gas, relaxed in r2SCAN+D3(BJ)
  FREE ENERGIE OF THE ION-ELECTRON SYSTEM (eV)
  ---------------------------------------------------
  free  energy   TOTEN  =       -23.80527502 eV
  energy  without entropy=      -23.80527502  energy(sigma->0) =      -23.80527502
 Edisp (eV)   -0.00069
  in kB      -0.00849    -0.00823    -0.00741     0.00000     0.00000     0.00000
  external pressure =       -0.01 kB  Pullay stress =        0.00 kB
 VOLUME and BASIS-vectors are now :
 -----------------------------------------------------------------------------
  energy-cutoff  :      600.00
  volume of cell :     1092.93
      direct lattice vectors                 reciprocal lattice vectors
     9.976699501  0.000000000  0.000000000     0.100233549  0.000000000  0.000000000
     0.000000000 10.296732206  0.000000000     0.000000000  0.097118191  0.000000000
     0.000000000  0.000000000 10.639097158     0.000000000  0.000000000  0.093992938
  length of vectors
     9.976699501 10.296732206 10.639097158     0.100233549  0.097118191  0.093992938

VASP's OUTCAR for Xe gas, relaxed in r2SCAN+D4
  FREE ENERGIE OF THE ION-ELECTRON SYSTEM (eV)
  ---------------------------------------------------
  free  energy   TOTEN  =       -23.80515711 eV
  energy  without entropy=      -23.80515711  energy(sigma->0) =      -23.80515711
  Edisp (eV):   -0.00057
  in kB      -0.00744    -0.00672    -0.00692     0.00000     0.00000     0.00000
  external pressure =       -0.01 kB  Pullay stress =        0.00 kB
 VOLUME and BASIS-vectors are now :
 -----------------------------------------------------------------------------
  energy-cutoff  :      600.00
  volume of cell :     1178.03
      direct lattice vectors                 reciprocal lattice vectors
    10.242176667  0.000000000  0.000000000     0.097635496  0.000000000  0.000000000
     0.000000000 10.565341823  0.000000000     0.000000000  0.094649091  0.000000000
     0.000000000  0.000000000 10.886313648     0.000000000  0.000000000  0.091858459
  length of vectors
    10.242176667 10.565341823 10.886313648     0.097635496  0.094649091  0.091858459

VASP's OUTCAR for Xe gas, relaxed in r2SCAN+rVV10
  FREE ENERGIE OF THE ION-ELECTRON SYSTEM (eV)
  ---------------------------------------------------
  free  energy   TOTEN  =       -23.25471973 eV
  energy  without entropy=      -23.25471973  energy(sigma->0) =      -23.25471973
  in kB      -0.00454    -0.00475    -0.00482     0.00000     0.00000     0.00000
  external pressure =       -0.00 kB  Pullay stress =        0.00 kB
 VOLUME and BASIS-vectors are now :
 -----------------------------------------------------------------------------
  energy-cutoff  :      600.00
  volume of cell :     1441.88
      direct lattice vectors                 reciprocal lattice vectors
    11.000000000  0.000000000  0.000000000     0.090909091  0.000000000  0.000000000
     0.000000000 11.300000000  0.000000000     0.000000000  0.088495575  0.000000000
     0.000000000  0.000000000 11.600000000     0.000000000  0.000000000  0.086206897
  length of vectors
    11.000000000 11.300000000 11.600000000     0.090909091  0.088495575  0.086206897

VASP's OUTCAR for MoO3 (Pna2_1), relaxed in r2SCAN+D3(BJ)
  FREE ENERGIE OF THE ION-ELECTRON SYSTEM (eV)
  ---------------------------------------------------
  free  energy   TOTEN  =      -214.43240884 eV
  energy  without entropy=     -214.43240884  energy(sigma->0) =     -214.43240884
 Edisp (eV)   -1.46264
  in kB      -0.24575    -0.15551    -0.37342     0.00000     0.00000     0.00000
  external pressure =       -0.26 kB  Pullay stress =        0.00 kB
 VOLUME and BASIS-vectors are now :
 -----------------------------------------------------------------------------
  energy-cutoff  :      600.00
  volume of cell :      213.96
      direct lattice vectors                 reciprocal lattice vectors
     0.000000000 -5.383943758  0.000000000    -0.000000000 -0.185737453 -0.000000000
    -5.576581371  0.000000000  0.000000000    -0.179321332 -0.000000000 -0.000000000
     0.000000000  0.000000000 -7.126175504    -0.000000000 -0.000000000 -0.140327726
  length of vectors
     5.383943758  5.576581371  7.126175504     0.185737453  0.179321332  0.140327726

VASP's OUTCAR for MoO3 (Pna2_1), relaxed in r2SCAN+D4
  FREE ENERGIE OF THE ION-ELECTRON SYSTEM (eV)
  ---------------------------------------------------
  free  energy   TOTEN  =      -214.19132044 eV
  energy  without entropy=     -214.19132044  energy(sigma->0) =     -214.19132044
  Edisp (eV):   -1.22624
  in kB      -3.21264    -3.00897    -2.84818     0.00000     0.00000     0.00000
  external pressure =       -3.02 kB  Pullay stress =        0.00 kB
 VOLUME and BASIS-vectors are now :
 -----------------------------------------------------------------------------
  energy-cutoff  :      600.00
  volume of cell :      210.31
      direct lattice vectors                 reciprocal lattice vectors
     0.000000000 -5.332330561  0.000000000    -0.000000000 -0.187535260 -0.000000000
    -5.522792452  0.000000000  0.000000000    -0.181067822 -0.000000000 -0.000000000
     0.000000000  0.000000000 -7.141516543    -0.000000000 -0.000000000 -0.140026281
  length of vectors
     5.332330561  5.522792452  7.141516543     0.187535260  0.181067822  0.140026281

VASP's OUTCAR for MoO3 (Pna2_1), relaxed in r2SCAN+rVV10
  FREE ENERGIE OF THE ION-ELECTRON SYSTEM (eV)
  ---------------------------------------------------
  free  energy   TOTEN  =      -209.35139769 eV
  energy  without entropy=     -209.35139769  energy(sigma->0) =     -209.35139769
  in kB      -3.79423    -3.41637    -3.59739     0.00000     0.00000     0.00000
  external pressure =       -3.60 kB  Pullay stress =        0.00 kB
 VOLUME and BASIS-vectors are now :
 -----------------------------------------------------------------------------
  energy-cutoff  :      600.00
  volume of cell :      206.79
      direct lattice vectors                 reciprocal lattice vectors
     0.000000000 -5.280773274  0.000000000    -0.000000000 -0.189366206 -0.000000000
    -5.492334131  0.000000000  0.000000000    -0.182071953 -0.000000000 -0.000000000
     0.000000000  0.000000000 -7.129695833    -0.000000000 -0.000000000 -0.140258438
  length of vectors
     5.280773274  5.492334131  7.129695833     0.189366206  0.182071953  0.140258438
